# Powder patterns and thermal motion: NaZn2AsSe, polymorph S306

DFT here is VASP in r²SCAN+rVV10.

The nominal charges in NaZn2AsSe are Na +1, Zn +2, As -3 and Se -2.

Conventional cell of polymorph S306 at 300 K, from DFT's static cell and the learned potential's expansion by zero-point and thermal motion together
| Space group | a (Å) | b | c | α (°) | β | γ |
| --- | --- | --- | --- | --- | --- | --- |
| R3m | 4.100 | 4.100 | 66.555 | 90.0 | 90.0 | 120.0 |

Its highest X-ray peaks from 2θ = 3.1° to 70°, simulated for a wavelength of 1.5406 Å and lines 0.12° wide, each given by the reflection that adds the most at its top, and how far the learned potential's own cell would shift that
| h k l | d (Å) | 2θ (°) | Peak's height (highest = 100) | Shift in 2θ (°) |
| --- | --- | --- | --- | --- |
| 0 0 9 | 7.395 | 11.96 | 49 | −0.08 |
| 0 0 18 | 3.697 | 24.05 | 47 | −0.17 |
| 0 1 2 | 3.531 | 25.20 | 36 | −0.08 |
| 1 0 19 | 2.494 | 35.98 | 49 | −0.18 |
| 1 1 0 | 2.050 | 44.14 | 100 | −0.14 |
| 1 0 28 | 1.975 | 45.91 | 41 | −0.27 |

Mean square displacements in S306 at 300 K, in the learned potential (Å²)
| Na | Zn | As | Se |
| --- | --- | --- | --- |
| 0.0224 | 0.0165 | 0.0104 | 0.0114 |

Limits and warnings
Texture, absorption, anomalous scattering and diffuse scattering are left out.
In S306 43% of the rms force at 600 K isn't harmonic, so its values at that temperature and above are rough.
No separate long-range electric term is added to the phonons, so the splitting of longitudinal from transverse optical modes is missing at Γ and rough near it.
